# A shear to the peak of the stress for F1-1: K2Rb2AgHgAs6S18

Its self-consistent runs, the preliminary ones and those for corrections included. Energies and band edges depend on the cutoff and k-points, and different programs and functionals share no zero. A gap that is reported also takes in k-points off these meshes
| Program | Functional | Cutoff (eV) | Cell | Å³/atom | k-points | Energy (eV) | Band edges on its mesh (eV) | Pressure (GPa) | Largest force (eV/Å) |
| --- | --- | --- | --- | --- | --- | --- | --- | --- | --- |
| Our DFT code | r2scan+rvv10 | 500 | Rb4K4Ag2Hg2As12S36 | 26.702 | 6 | −153101.44653 | 4.6052 6.3643 | −0.000 | 0.0114 |
| Our DFT code | r2scan+rvv10 | 500 | Rb4K4Ag2Hg2As12S36 | 26.702 | 19 | −153101.44686 | 4.6073 6.3643 | −0.001 | 0.0117 |
| Our DFT code | r2scan+rvv10 | 500 | Rb4K4Ag2Hg2As12S36 | 26.702 | 8 | −153101.44099 | 4.6027 6.3769 | 0.002 | 0.0009 |
| Our DFT code | r2scan+rvv10 | 500 | Rb4K4Ag2Hg2As12S36 | 26.969 | 8 | −153101.42742 | 4.5028 6.2633 | −0.145 | 0.0012 |
| Our DFT code | r2scan+rvv10 | 500 | Rb4K4Ag2Hg2As12S36 | 26.969 | 8 | −153101.42866 | 4.5015 6.3016 | −0.142 | 0.0015 |
| Our DFT code | r2scan+rvv10 | 500 | Rb4K4Ag2Hg2As12S36 | 26.969 | 8 | −153101.43307 | 4.4895 6.2945 | −0.148 | 0.0014 |
| Our DFT code | r2scan+rvv10 | 500 | Rb4K4Ag2Hg2As12S36 | 26.702 | 8 | −153101.43924 | 4.6027 6.3678 | 0.008 | 0.0012 |
| Our DFT code | r2scan+rvv10 | 500 | Rb4K4Ag2Hg2As12S36 | 26.702 | 8 | −153101.43723 | 4.6056 6.3835 | −0.005 | 0.0019 |
| Our DFT code | r2scan+rvv10 | 500 | Rb4K4Ag2Hg2As12S36 | 26.703 | 8 | −153101.44178 | 4.5986 6.3806 | 0.000 | 0.0009 |
| Our DFT code | r2scan+rvv10 | 500 | Rb4K4Ag2Hg2As12S36 | 26.702 | 8 | −153101.37012 | 4.5770 6.4141 | 0.017 | 0.0010 |
| Our DFT code | r2scan+rvv10 | 500 | Rb4K4Ag2Hg2As12S36 | 26.727 | 8 | −153101.37074 | 4.5647 6.4081 | −0.002 | 0.0016 |
| Our DFT code | r2scan+rvv10 | 500 | Rb4K4Ag2Hg2As12S36 | 26.751 | 8 | −153101.15091 | 4.5094 6.4228 | 0.031 | 0.0015 |
| Our DFT code | r2scan+rvv10 | 500 | Rb4K4Ag2Hg2As12S36 | 26.794 | 8 | −153101.15120 | 4.4898 6.4148 | 0.002 | 0.0016 |
| Our DFT code | r2scan+rvv10 | 500 | Rb4K4Ag2Hg2As12S36 | 26.852 | 8 | −153100.89190 | 4.4603 6.4177 | 0.105 | 0.0012 |
| Our DFT code | r2scan+rvv10 | 500 | Rb4K4Ag2Hg2As12S36 | 26.970 | 8 | −153100.91589 | 4.4282 6.3908 | 0.018 | 0.0003 |
| Our DFT code | r2scan+rvv10 | 500 | Rb4K4Ag2Hg2As12S36 | 27.016 | 8 | −153100.91856 | 4.4078 6.3777 | −0.008 | 0.0009 |
| Our DFT code | r2scan+rvv10 | 500 | Rb4K4Ag2Hg2As12S36 | 27.003 | 8 | −153100.91859 | 4.4129 6.3815 | −0.003 | 0.0016 |
| Our DFT code | r2scan+rvv10 | 500 | Rb4K4Ag2Hg2As12S36 | 26.761 | 8 | −153101.27828 | 4.5292 6.4156 | −0.007 | 0.0009 |
| Our DFT code | r2scan+rvv10 | 500 | Rb4K4Ag2Hg2As12S36 | 26.750 | 8 | −153101.27856 | 4.5337 6.4170 | −0.001 | 0.0014 |
| Our DFT code | r2scan+rvv10 | 500 | Rb4K4Ag2Hg2As12S36 | 26.902 | 8 | −153101.03610 | 4.4297 6.4103 | 0.013 | 0.0019 |
| Our DFT code | r2scan+rvv10 | 500 | Rb4K4Ag2Hg2As12S36 | 26.891 | 8 | −153101.03855 | 4.4352 6.4199 | 0.005 | 0.0015 |
| Our DFT code | r2scan+rvv10 | 500 | Rb4K4Ag2Hg2As12S36 | 26.906 | 8 | −153101.03951 | 4.4299 6.4171 | −0.001 | 0.0017 |
| Our DFT code | r2scan+rvv10 | 500 | Rb4K4Ag2Hg2As12S36 | 26.772 | 8 | −153101.21890 | 4.5116 6.4172 | −0.002 | 0.0013 |
| Our DFT code | r2scan+rvv10 | 500 | Rb4K4Ag2Hg2As12S36 | 26.814 | 8 | −153101.07699 | 4.4726 6.4106 | 0.010 | 0.0010 |
| Our DFT code | r2scan+rvv10 | 500 | Rb4K4Ag2Hg2As12S36 | 26.828 | 8 | −153101.07676 | 4.4671 6.4076 | 0.000 | 0.0011 |
